# A search for the first reaction for F1-1: Ga2Ir3Pb3O12

Its self-consistent runs, the preliminary ones and those for corrections included. Energies and band edges depend on the cutoff and k-points, and different programs and functionals share no zero
| Program | Functional | Cutoff (eV) | Cell | Å³/atom | k-points | Energy (eV) | Pressure (GPa) | Largest force (eV/Å) |
| --- | --- | --- | --- | --- | --- | --- | --- | --- |
| VASP | r2scan+rvv10 (spin) | 500 | Ga4O6 | 10.505 | 20 | −99.73095 |  | 0.1002 |
| VASP | r2scan+rvv10 | 600 | Ga4O6 | 10.472 | 13 | −99.74657 | 0.013 | 0.0109 |
| VASP | r2scan+rvv10 | 600 | Ga4O6 | 10.472 | 58 | −99.75135 | 0.030 | 0.0109 |
| VASP | r2scan+rvv10 (spin) | 500 | Pb2O2 | 21.230 | 15 | −127.69111 |  | 0.1246 |
| VASP | r2scan+rvv10 | 600 | Pb2O2 | 19.862 | 9 | −127.71699 | 0.053 | 0.0000 |
| VASP | r2scan+rvv10 | 600 | Pb2O2 | 19.862 | 39 | −127.71954 | 0.024 | 0.0107 |
| VASP | r2scan+rvv10 (spin) | 500 | Ir4O13Pb4 | 12.947 | 3 | −532.26070 |  | 0.1254 |
| VASP | r2scan+rvv10 | 600 | Ir4O13Pb4 | 12.829 | 4 | −532.34025 | 0.008 | 0.0114 |
| VASP | r2scan+rvv10 (spin) | 500 | Ir4O13Pb4 | 12.829 | 8 | −532.23381 |  | 0.2208 |
| VASP | r2scan+rvv10 | 500 | Ir4O13Pb4 | 12.829 | 8 | −532.23381 |  | 0.2186 |
| VASP | r2scan+rvv10 (spin) | 500 | Ir4O13Pb4 | 12.829 | 13 | −532.23249 |  | 0.2199 |
| VASP | r2scan+rvv10 | 600 | Ir4O13Pb4 | 12.829 | 16 | −532.28317 | −0.235 | 0.1901 |
| VASP | r2scan+rvv10 | 600 | Ir4O13Pb4 | 12.757 | 16 | −532.30745 | −0.040 | 0.0083 |
| VASP | r2scan+rvv10 (spin) | 500 | Ir2Pt6 | 15.099 | 12 | −411.35090 |  | 0.0887 |
| VASP | r2scan+rvv10 (spin) | 600 | Ir2Pt6 | 14.877 | 15 | −411.32314 | −0.006 | 0.0035 |
| VASP | r2scan+rvv10 (spin) | 600 | Ir2Pt6 | 14.874 | 15 | −411.32305 | 0.035 | 0.0038 |
| VASP | r2scan+rvv10 (spin) | 500 | Ir2Pt6 | 14.877 | 36 | −411.46725 |  | 0.1543 |
| VASP | r2scan+rvv10 | 500 | Ir2Pt6 | 14.877 | 36 | −411.46720 |  | 0.1646 |
| VASP | r2scan+rvv10 | 600 | Ir2Pt6 | 14.877 | 56 | −411.52705 | 0.242 | 0.1588 |
